# Phonons of K2Na2Tl2Ag2Hg2O5 in DFT: K7Na7Tl7Ag7Hg8O18

Calculated with VASP (r²SCAN+rVV10) and phonopy.

## The displacements

| Run | Atom | Displacement (Å) | Energy above the undisplaced cell (meV) | Restoring force over displacement (eV/Å²) | Electronic steps |
| --- | --- | --- | --- | --- | --- |
| 1 | O 1 | −0.0151 0.0051 0.0120 | 1.41 | 7.110 | 10 |
| 2 | O 1 | −0.0154 0.0048 −0.0117 | 1.15 | 3.971 | 10 |
| 3 | O 1 | 0.0023 −0.0199 0.0001 | 1.81 | 7.504 | 9 |
| 4 | O 7 | −0.0151 0.0051 0.0120 | 2.66 | 8.197 | 10 |
| 5 | O 7 | −0.0154 0.0048 −0.0117 | 0.65 | 4.379 | 10 |
| 6 | O 7 | 0.0023 −0.0199 0.0001 | 0.93 | 7.818 | 9 |
| 7 | O 13 | −0.0151 0.0051 0.0120 | 1.31 | 7.885 | 10 |
| 8 | O 13 | −0.0154 0.0048 −0.0117 | 1.83 | 5.349 | 9 |
| 9 | O 13 | 0.0023 −0.0199 0.0001 | 0.33 | 5.250 | 9 |
| 10 | O 19 | −0.0151 0.0051 0.0120 | 1.27 | 5.050 | 10 |
| 11 | O 19 | −0.0154 0.0048 −0.0117 | 0.79 | 6.350 | 10 |
| 12 | O 19 | 0.0023 −0.0199 0.0001 | 0.83 | 6.938 | 9 |
| 13 | O 25 | −0.0151 0.0051 0.0120 | 1.29 | 6.674 | 10 |
| 14 | O 25 | −0.0154 0.0048 −0.0117 | 1.23 | 6.035 | 9 |
| 15 | O 25 | 0.0023 −0.0199 0.0001 | 2.54 | 9.369 | 10 |
| 16 | Na 31 | −0.0151 0.0051 0.0120 | 0.57 | 4.010 | 9 |
| 17 | Na 31 | −0.0154 0.0048 −0.0117 | 0.54 | 3.453 | 9 |
| 18 | Na 31 | 0.0023 −0.0199 0.0001 | 1.22 | 3.616 | 9 |
| 19 | Na 37 | −0.0151 0.0051 0.0120 | 1.03 | 4.722 | 9 |
| 20 | Na 37 | −0.0154 0.0048 −0.0117 | 0.74 | 4.153 | 9 |
| 21 | Na 37 | 0.0023 −0.0199 0.0001 | 1.04 | 5.283 | 9 |
| 22 | K 43 | −0.0151 0.0051 0.0120 | 0.47 | 3.556 | 9 |
| 23 | K 43 | −0.0154 0.0048 −0.0117 | 1.08 | 4.226 | 9 |
| 24 | K 43 | 0.0023 −0.0199 0.0001 | 1.03 | 3.888 | 9 |
| 25 | K 49 | −0.0151 0.0051 0.0120 | 0.37 | 2.163 | 9 |
| 26 | K 49 | −0.0154 0.0048 −0.0117 | 0.67 | 3.833 | 9 |
| 27 | K 49 | 0.0023 −0.0199 0.0001 | 0.76 | 3.657 | 10 |
| 28 | Ag 55 | −0.0151 0.0051 0.0120 | 1.55 | 9.199 | 10 |
| 29 | Ag 55 | −0.0154 0.0048 −0.0117 | 1.17 | 2.421 | 10 |
| 30 | Ag 55 | 0.0023 −0.0199 0.0001 | 0.93 | 5.572 | 10 |
| 31 | Ag 61 | −0.0151 0.0051 0.0120 | 1.82 | 8.650 | 9 |
| 32 | Ag 61 | −0.0154 0.0048 −0.0117 | 0.68 | 5.241 | 10 |
| 33 | Ag 61 | 0.0023 −0.0199 0.0001 | 1.75 | 6.846 | 9 |
| 34 | Hg 67 | −0.0151 0.0051 0.0120 | 0.44 | 4.909 | 9 |
| 35 | Hg 67 | −0.0154 0.0048 −0.0117 | 1.71 | 9.887 | 10 |
| 36 | Hg 67 | 0.0023 −0.0199 0.0001 | 1.29 | 6.076 | 10 |
| 37 | Hg 73 | −0.0151 0.0051 0.0120 | 1.48 | 7.975 | 9 |
| 38 | Hg 73 | −0.0154 0.0048 −0.0117 | 0.46 | 3.917 | 9 |
| 39 | Hg 73 | 0.0023 −0.0199 0.0001 | 1.64 | 8.004 | 10 |
| 40 | Tl 79 | −0.0151 0.0051 0.0120 | 1.72 | 4.084 | 9 |
| 41 | Tl 79 | −0.0154 0.0048 −0.0117 | 1.90 | 8.584 | 9 |
| 42 | Tl 79 | 0.0023 −0.0199 0.0001 | 1.22 | 7.097 | 9 |
| 43 | Tl 85 | −0.0151 0.0051 0.0120 | 1.14 | 8.400 | 9 |
| 44 | Tl 85 | −0.0154 0.0048 −0.0117 | 1.56 | 8.945 | 9 |
| 45 | Tl 85 | 0.0023 −0.0199 0.0001 | 1.86 | 8.522 | 9 |
| 46 | O 1 | 0.0151 −0.0051 −0.0120 | 1.42 | 7.021 | 9 |
| 47 | O 1 | 0.0154 −0.0048 0.0117 | 0.45 | 4.029 | 10 |
| 48 | O 1 | −0.0023 0.0199 −0.0001 | 1.13 | 7.200 | 10 |
| 49 | O 7 | 0.0151 −0.0051 −0.0120 | 0.67 | 8.495 | 9 |
| 50 | O 7 | 0.0154 −0.0048 0.0117 | 1.10 | 4.316 | 10 |
| 51 | O 7 | −0.0023 0.0199 −0.0001 | 2.25 | 8.087 | 10 |
| 52 | O 13 | 0.0151 −0.0051 −0.0120 | 1.78 | 7.530 | 9 |
| 53 | O 13 | 0.0154 −0.0048 0.0117 | 0.31 | 5.387 | 10 |
| 54 | O 13 | −0.0023 0.0199 −0.0001 | 1.75 | 5.164 | 10 |
| 55 | O 19 | 0.0151 −0.0051 −0.0120 | 0.80 | 5.273 | 9 |
| 56 | O 19 | 0.0154 −0.0048 0.0117 | 1.73 | 6.235 | 9 |
| 57 | O 19 | −0.0023 0.0199 −0.0001 | 1.97 | 7.096 | 9 |
| 58 | O 25 | 0.0151 −0.0051 −0.0120 | 1.30 | 6.285 | 10 |
| 59 | O 25 | 0.0154 −0.0048 0.0117 | 1.22 | 6.224 | 10 |
| 60 | O 25 | −0.0023 0.0199 −0.0001 | 1.14 | 8.999 | 9 |
| 61 | Na 31 | 0.0151 −0.0051 −0.0120 | 0.94 | 3.586 | 9 |
| 62 | Na 31 | 0.0154 −0.0048 0.0117 | 0.89 | 3.987 | 10 |
| 63 | Na 31 | −0.0023 0.0199 −0.0001 | 0.36 | 3.907 | 9 |
| 64 | Na 37 | 0.0151 −0.0051 −0.0120 | 1.01 | 4.452 | 10 |
| 65 | Na 37 | 0.0154 −0.0048 0.0117 | 0.84 | 3.913 | 9 |
| 66 | Na 37 | −0.0023 0.0199 −0.0001 | 1.17 | 5.397 | 9 |
| 67 | K 43 | 0.0151 −0.0051 −0.0120 | 0.94 | 3.496 | 9 |
| 68 | K 43 | 0.0154 −0.0048 0.0117 | 0.61 | 4.179 | 9 |
| 69 | K 43 | −0.0023 0.0199 −0.0001 | 0.51 | 3.813 | 10 |
| 70 | K 49 | 0.0151 −0.0051 −0.0120 | 0.50 | 2.139 | 9 |
| 71 | K 49 | 0.0154 −0.0048 0.0117 | 0.87 | 3.865 | 10 |
| 72 | K 49 | −0.0023 0.0199 −0.0001 | 0.68 | 3.561 | 9 |
| 73 | Ag 55 | 0.0151 −0.0051 −0.0120 | 2.09 | 9.039 | 10 |
| 74 | Ag 55 | 0.0154 −0.0048 0.0117 | −0.20 | 2.462 | 10 |
| 75 | Ag 55 | −0.0023 0.0199 −0.0001 | 1.26 | 5.454 | 10 |
| 76 | Ag 61 | 0.0151 −0.0051 −0.0120 | 1.68 | 8.850 | 10 |
| 77 | Ag 61 | 0.0154 −0.0048 0.0117 | 1.46 | 5.432 | 9 |
| 78 | Ag 61 | −0.0023 0.0199 −0.0001 | 1.05 | 7.091 | 9 |
| 79 | Hg 67 | 0.0151 −0.0051 −0.0120 | 1.51 | 4.695 | 10 |
| 80 | Hg 67 | 0.0154 −0.0048 0.0117 | 2.24 | 9.868 | 10 |
| 81 | Hg 67 | −0.0023 0.0199 −0.0001 | 1.11 | 5.853 | 9 |
| 82 | Hg 73 | 0.0151 −0.0051 −0.0120 | 1.78 | 8.348 | 9 |
| 83 | Hg 73 | 0.0154 −0.0048 0.0117 | 1.15 | 4.115 | 9 |
| 84 | Hg 73 | −0.0023 0.0199 −0.0001 | 1.63 | 8.331 | 9 |
| 85 | Tl 79 | 0.0151 −0.0051 −0.0120 | −0.05 | 4.244 | 9 |
| 86 | Tl 79 | 0.0154 −0.0048 0.0117 | 1.51 | 8.386 | 10 |
| 87 | Tl 79 | −0.0023 0.0199 −0.0001 | 1.69 | 7.439 | 9 |
| 88 | Tl 85 | 0.0151 −0.0051 −0.0120 | 2.16 | 8.083 | 9 |
| 89 | Tl 85 | 0.0154 −0.0048 0.0117 | 1.97 | 8.678 | 9 |
| 90 | Tl 85 | −0.0023 0.0199 −0.0001 | 1.48 | 8.142 | 9 |

## The run that the report quotes

```
DAV:   4    -0.182682846288E+04    0.32357E-02   -0.67855E-02  1864   0.130E+00    0.542E-01
DAV:   5    -0.182682683364E+04    0.16292E-02   -0.77713E-03  1968   0.441E-01    0.226E-01
DAV:   6    -0.182682664144E+04    0.19220E-03   -0.26344E-03  2096   0.167E-01    0.156E-01
DAV:   7    -0.182682655629E+04    0.85152E-04   -0.29980E-04  2056   0.820E-02    0.486E-02
DAV:   8    -0.182682651102E+04    0.45272E-04   -0.59283E-05  1792   0.284E-02    0.107E-02
DAV:   9    -0.182682650655E+04    0.44674E-05   -0.48602E-06   856   0.122E-02    0.542E-03
DAV:  10    -0.182682650832E+04   -0.17721E-05   -0.21954E-06   760   0.723E-03
   1 F= -.18268265E+04 E0= -.18268265E+04  d E =-.224572E-17
```

```
  FREE ENERGIE OF THE ION-ELECTRON SYSTEM (eV)
  ---------------------------------------------------
  free  energy   TOTEN  =     -1826.82650832 eV

  energy  without entropy=    -1826.82650832  energy(sigma->0) =    -1826.82650832
 POSITION                                       TOTAL-FORCE (eV/Angst)
 -----------------------------------------------------------------------------------
     -8.32918     -3.96407     -5.76901         0.017550      0.011090      0.011627
    -11.54176     -0.86343      1.48492         0.018184      0.011870      0.012020
     -5.57587     -0.85366      1.43264         0.018420      0.014538      0.013476
     -9.04186      2.11448     -5.78854         0.018478      0.016929      0.011391
    -10.82909     -6.94198      1.50445         0.016284      0.016278      0.011689
     -4.86320     -6.93221      1.45217         0.017452      0.013524      0.006735
     -8.52982     -6.04010     -0.67608         0.019769     -0.040198     -0.055992
     -2.56393     -6.03033     -0.72836         0.014735     -0.034999     -0.055517
    -15.20839      0.02867     -0.64333         0.015725     -0.033904     -0.056232
     -9.24249      0.03844     -0.69561         0.016239     -0.030597     -0.056046
     -3.27660      0.04821     -0.74789         0.020331     -0.027881     -0.055123
    -14.49571     -6.04987     -0.62380         0.017259     -0.031985     -0.055516
    -13.15778     -4.04916      2.13096         0.005270     -0.035200      0.041901
     -7.19189     -4.03939      2.07868         0.005127     -0.030786      0.042754
    -10.65788     -1.07125     -5.14249         0.004119     -0.030832      0.041601
    -13.87045      2.02938      2.11144         0.016275     -0.036900      0.028017
     -7.90456      2.03915      2.05916         0.006544     -0.029894      0.041010
     -9.94520     -7.14980     -5.12297         0.006688     -0.029642      0.041028
    -16.10650     -3.36492      0.34457        -0.019177     -0.027528     -0.031863
    -10.14061     -3.35515      0.29229        -0.020993     -0.026520     -0.029438
     -4.17472     -3.34538      0.24001        -0.015524     -0.031563     -0.029618
    -16.81918      2.71363      0.32505        -0.019096     -0.027370     -0.033295
    -10.85328      2.72340      0.27277        -0.017515     -0.027178     -0.035870
     -3.46204     -9.42393      0.25954        -0.020165     -0.027410     -0.033952
     -5.44383      1.62774     -3.15797        -0.022224      0.216825      0.011124
     -7.23339     -7.40886      4.13495         0.008047      0.033110      0.004429
    -10.69938     -4.44072     -3.08623         0.005348      0.031100      0.001870
     -4.73348     -4.43095     -3.13851         0.010687      0.017539      0.003968
     -7.94606     -1.33031      4.11542         0.008510      0.031204      0.003691
    -11.41205      1.63783     -3.10575         0.010194      0.033669      0.004922
    -15.15469     -5.18417      1.39195        -0.003699      0.023137      0.010725
     -9.18879     -5.17440      1.33967        -0.007942      0.018802     -0.003734
     -3.22290     -5.16463      1.28739        -0.003388      0.023886      0.007608
    -15.86736      0.89438      1.37242        -0.000677      0.023168      0.015158
     -9.90147      0.90415      1.32014        -0.008415      0.018698     -0.002931
     -3.93557      0.91392      1.26786        -0.003784      0.022047      0.007565
    -10.28358      3.22006     -4.28193        -0.005047     -0.004653      0.000444
    -12.07081     -5.83640      3.01106        -0.010819     -0.018510      0.007477
     -6.10492     -5.82663      2.95878         0.002148     -0.002808      0.004993
     -9.57090     -2.85849     -4.26240        -0.003566     -0.004038      0.002083
    -12.78348      0.24215      2.99153        -0.001231      0.004477     -0.005133
     -6.81759      0.25192      2.93925         0.002127     -0.003349      0.005006
     -6.83843      1.11843     -0.13231         0.004473      0.011188      0.017468
      0.55281    -11.02889     -0.14554         0.004410      0.013654      0.018015
    -12.09165     -4.96989     -0.06051         0.004482      0.014321      0.016855
     -6.12576     -4.96012     -0.11279         0.003848      0.015856      0.017551
     -0.15986     -4.95035     -0.16507         0.003810      0.014582      0.018311
    -12.80432      1.10866     -0.08003         0.003252      0.014218      0.018644
    -14.17141     -1.79869      1.23141        -0.004959      0.001288     -0.002316
     -8.20552     -1.78892      1.17913        -0.004662      0.000155     -0.003175
     -2.23963     -1.77915      1.12685        -0.005576     -0.000470     -0.002463
    -14.88409      4.27986      1.21188        -0.004526     -0.004109     -0.002321
     -7.49285     -7.86747      1.19866        -0.005872     -0.000172     -0.001382
     -1.52695     -7.85770      1.14638        -0.004956      0.000459     -0.001697
     -7.43146     -7.26519     -2.10836         0.009553     -0.004206      0.042161
    -10.64403     -4.16456      5.14557         0.010888     -0.006902      0.041179
    -14.11002     -1.19642     -2.07561         0.010675     -0.006123      0.041780
     -8.14413     -1.18665     -2.12789         0.010858     -0.007407      0.042680
    -11.35670      1.91399      5.12604         0.010911     -0.005666      0.041678
    -13.39735     -7.27496     -2.05608         0.010431     -0.006401      0.042484
     -5.78265     -9.31536     -2.71222         0.050647     -0.019314     -0.032151
     -8.99522     -6.21472      4.54171        -0.001985      0.017887     -0.020280
    -12.46121     -3.24658     -2.67947        -0.002654      0.016462     -0.019077
     -6.49532     -3.23681     -2.73175        -0.002258      0.028435     -0.019632
     -9.70790     -0.13618      4.52218        -0.004255      0.016647     -0.018556
    -13.17389      2.83197     -2.69900        -0.004024      0.017183     -0.019376
    -10.43716     -7.62572     -0.64475        -0.026479     -0.000385      0.012171
     -4.47127     -7.61595     -0.69703        -0.023463     -0.003094      0.014400
     -7.68384     -4.51531      6.55690        -0.026793     -0.000181      0.012020
    -11.14983     -1.54717     -0.66428        -0.026658     -0.001379      0.011643
     -5.18394     -1.53740     -0.71656        -0.032608     -0.005033      0.009336
     -8.39651      1.56323      6.53737        -0.026453     -0.000939      0.011639
     -4.90453     -6.69088     -3.21543        -0.013244      0.003540     -0.009496
     -8.11711     -3.59025      4.03850        -0.015343      0.000753     -0.008795
    -11.58310     -0.62211     -3.18268        -0.014335     -0.000462     -0.009208
     -5.61720     -0.61234     -3.23496        -0.029074     -0.085675      0.001130
     -8.82978      2.48830      4.01897        -0.016125      0.000276     -0.007937
    -10.87042     -6.70065     -3.16315        -0.015299      0.001990     -0.007793
     -7.89255     -5.91289     -4.72205         0.031969     -0.004978     -0.030057
    -11.10513     -2.81226      2.53188         0.033524     -0.004378     -0.031376
     -5.13924     -2.80249      2.47960         0.032988     -0.005404     -0.031403
     -8.60523      0.16566     -4.74158         0.031085     -0.008051     -0.029132
    -11.81780      3.26629      2.51235         0.027681     -0.009175     -0.028752
     -4.42657     -8.88103      2.49912         0.032099     -0.006980     -0.029153
     -9.68111      2.06031     -1.61643        -0.025170      0.001518      0.015720
     -2.28987    -10.08701     -1.62966        -0.024995     -0.007958      0.012228
    -14.93433     -4.02801     -1.54462        -0.021063      0.005401      0.013010
     -8.96844     -4.01824     -1.59690        -0.019571      0.006774      0.010847
     -3.00254     -4.00847     -1.64918        -0.022196      0.008199      0.014340
    -15.64700      2.05054     -1.56415        -0.021236      0.005911      0.014187
 -----------------------------------------------------------------------------------
    total drift:                               -0.000183     -0.002008      0.015105
```

## Frequencies at the wave vectors that the supercell holds, in THz

(−0.333, 0.000, −0.333): 0.85 1.09 1.30 1.47 1.59 1.68 1.77 1.88 2.03 2.13 2.24 2.33 2.45 2.66 2.95 3.27 3.32 3.85 3.98 4.17 4.37 4.55 4.80 4.98 5.19 5.52 6.10 6.29 6.45 6.62 6.86 7.25 7.70 8.04 8.39 9.17 9.92 10.21 10.44 10.67 11.01 11.83 12.23 12.76 12.99

(0.500, 0.500, 0.000): 1.11 1.23 1.35 1.44 1.63 1.68 1.82 1.89 1.95 2.14 2.22 2.38 2.51 2.86 2.96 3.11 3.25 3.64 3.97 4.31 4.38 4.51 4.67 4.99 5.42 5.61 5.82 6.21 6.47 6.61 6.85 7.53 7.60 7.99 8.67 9.14 9.52 10.18 10.58 10.94 11.09 12.09 12.22 12.56 13.52

(0.167, 0.500, −0.333): 1.17 1.20 1.33 1.36 1.49 1.60 1.69 1.92 2.04 2.10 2.28 2.41 2.61 2.72 2.80 3.05 3.36 3.76 4.05 4.20 4.34 4.52 4.72 4.89 5.14 5.84 5.99 6.22 6.38 6.54 6.87 7.17 7.76 7.90 8.56 9.08 9.92 10.25 10.40 10.95 11.09 11.78 12.15 12.80 13.60

Further known sources of error: the phonons' missing dipole–dipole term.
